# The study of a defect for F1-1: CsAlSnAs2

Its self-consistent runs, the preliminary ones and those for corrections included. Energies and band edges depend on the cutoff and k-points, and different programs and functionals share no zero. A gap that is reported also takes in k-points off these meshes
| Program | Functional | Cutoff (eV) | Cell | Å³/atom | k-points | Energy (eV) | Band edges on its mesh (eV) | Pressure (GPa) | Largest force (eV/Å) |
| --- | --- | --- | --- | --- | --- | --- | --- | --- | --- |
| Our DFT code | r2scan+rvv10 | 500 | Cs4Al4Sn4As8 | 30.432 | 9 | −87959.02618 | 6.9259 7.9231 | −0.066 | 0.0405 |
| Our DFT code | r2scan+rvv10 | 500 | Cs4Al4Sn4As8 | 30.378 | 14 | −87959.05332 | 6.9328 7.9698 | 0.004 | 0.0040 |
| Our DFT code | r2scan+rvv10 | 500 | Cs4Al4Sn4As8 | 30.378 | 20 | −87959.05334 | 6.9328 7.9698 | 0.004 | 0.0042 |
| Our DFT code | r2scan (the frozen core as stored) | 500 | Cs4Al4Sn4As8 | 30.378 | 9 | −87987.43513 | 6.9560 8.0264 | 0.638 | 0.0632 |
| Our DFT code | r2scan (the frozen core as stored) | 500 | Cs4Al4Sn4As8 | 30.378 | 20 | −87987.45555 | 6.9547 8.0252 | 0.634 | 0.0559 |
| Our DFT code | r2scan (the frozen core as stored) | 500 | Cs4Al4Sn4As8 | 30.378 | 20 | −87987.45555 | 6.9547 8.0252 |  |  |
| Our DFT code | hse06 (the frozen core as stored) | 500 | Cs4Al4Sn4As8 | 30.378 | 6 | −87835.63512 | 6.7907 8.1024 |  |  |
| Our DFT code | r2scan (the frozen core as stored) | 500 | Cs4Al4Sn4As8 | 30.378 | 17 | −87987.45492 | 6.9548 8.0253 | 0.633 | 0.0544 |
| VASP | r2scan | 330 | Cs4Al4Sn4As8 | 30.378 | 17 | −354.45939 |  | 0.570 | 0.0437 |
| VASP | r2scan+rvv10 | 330 | Cs4Al4Sn4As8 | 30.378 | 17 | −350.02706 |  | −0.009 | 0.0364 |
| Our DFT code | r2scan | 500 | Cs4Al4Sn4As8 | 30.378 | 9 | −87987.44643 | 6.9567 8.0293 | 0.672 | 0.0483 |
| Our DFT code | r2scan | 500 | Cs4Al4Sn4As8 | 30.378 | 20 | −87987.46680 | 6.9554 8.0282 | 0.667 | 0.0411 |
| Our DFT code | r2scan | 500 | Cs4Al4Sn4As8 | 30.378 | 9 | −87987.44643 | 6.9567 8.0293 |  |  |
| Our DFT code | r2scan | 500 | Cs4Al4Sn4As8 | 30.378 | 28 | −87987.46597 | 6.9554 8.2214 |  |  |
| VASP | r2scan+rvv10 | 330 | Al1 | 15.904 | 120 | −6.67099 |  | −0.525 | 0.0000 |
| VASP | r2scan+rvv10 | 330 | Cs1 | 123.293 | 29 | −24.55962 |  | −0.113 | 0.0000 |
| VASP | r2scan+rvv10 | 330 | Sn2 | 35.394 | 35 | −48.66989 |  | −1.021 | 0.0000 |
| Our DFT code | r2scan+rvv10 (spin) | 500 | Al1As1 | 22.910 | 16 | −5404.52784 | 6.0404 7.8025 | −0.624 | 0.0000 |
| Our DFT code | r2scan+rvv10 | 500 | Al1As1 | 22.749 | 10 | −5404.50774 | 6.1248 8.0966 | −0.034 | 0.0000 |
| Our DFT code | r2scan+rvv10 | 500 | Al1As1 | 22.749 | 35 | −5404.53790 | 6.1131 7.9393 | −0.100 | 0.0000 |
| Our DFT code | r2scan+rvv10 (spin) | 500 | As4Sn4Cs4 | 37.895 | 12 | −66340.68254 |  | −0.453 | 0.2396 |
| Our DFT code | r2scan+rvv10 | 500 | As4Sn4Cs4 | 35.743 | 12 | −66340.82150 | 7.5965 8.1203 | −0.001 | 0.0039 |
| Our DFT code | r2scan+rvv10 | 500 | As4Sn4Cs4 | 35.743 | 30 | −66340.82463 | 7.5989 8.0073 | −0.004 | 0.0072 |
| Our DFT code | r2scan+rvv10 (spin) | 500 | Cs8Sn46 | 35.965 | 4 | −323167.71179 |  | 0.174 | 0.0849 |
| Our DFT code | r2scan+rvv10 | 500 | Cs8Sn46 | 36.154 | 4 | −323167.79873 |  | 0.000 | 0.0028 |
| Our DFT code | r2scan+rvv10 | 500 | Cs8Sn46 | 36.154 | 8 | −323167.80123 |  | 0.000 | 0.0148 |
| Our DFT code | r2scan+rvv10 (spin) | 500 | Cs4Sn12As12 | 33.159 | 6 | −153544.28434 | 6.8875 8.0572 | −0.701 | 0.1294 |
| Our DFT code | r2scan+rvv10 | 500 | Cs4Sn12As12 | 31.340 | 5 | −153544.58273 | 7.6555 8.8210 | −0.022 | 0.0392 |
| Our DFT code | r2scan+rvv10 | 500 | Cs4Sn12As12 | 31.340 | 18 | −153544.55502 | 7.7196 8.6711 | −0.018 | 0.0534 |
| Our DFT code | r2scan+rvv10 (spin) | 500 | Cs24As56 | 38.429 | 3 | −408793.53113 | 5.0327 6.8104 | −0.670 | 0.1850 |
| Our DFT code | r2scan+rvv10 | 500 | Cs24As56 | 36.567 | 3 | −408793.91497 | 5.4726 7.1927 | 0.015 | 0.0294 |
| Our DFT code | r2scan+rvv10 | 500 | Cs24As56 | 36.567 | 8 | −408793.92033 | 5.4624 7.1927 | 0.014 | 0.0304 |
| Our DFT code | r2scan+rvv10 (spin) | 500 | Cs4As6 | 40.271 | 11 | −51920.50092 |  | −0.486 | 0.0338 |
| Our DFT code | r2scan+rvv10 | 500 | Cs4As6 | 39.627 | 11 | −51920.51648 | 5.8844 6.5529 | −0.248 | 0.0117 |
| Our DFT code | r2scan+rvv10 | 500 | Cs4As6 | 39.627 | 24 | −51920.51722 | 5.8841 6.5528 | −0.249 | 0.0122 |
| Our DFT code | r2scan+rvv10 (spin) | 500 | Cs12As44 | 36.187 | 4 | −282210.93612 | 5.0713 6.7797 | −0.776 | 0.2082 |
| Our DFT code | r2scan+rvv10 | 500 | Cs12As44 | 34.280 | 3 | −282211.17803 | 5.6308 7.2794 | −0.011 | 0.0100 |
| Our DFT code | r2scan+rvv10 | 500 | Cs12As44 | 34.280 | 10 | −282211.18937 | 5.6300 7.2794 | −0.013 | 0.0119 |
| Our DFT code | r2scan+rvv10 (spin) | 500 | Cs6Al4As6 | 32.156 | 10 | −65453.93887 | 6.5068 8.1712 | −0.537 | 0.0763 |
| Our DFT code | r2scan+rvv10 | 500 | Cs6Al4As6 | 31.687 | 6 | −65453.95535 | 6.6286 8.5093 | −0.167 | 0.0322 |
| Our DFT code | r2scan+rvv10 | 500 | Cs6Al4As6 | 31.687 | 26 | −65453.96382 | 6.6514 8.1914 | −0.166 | 0.0345 |

Its other runs
| Program | Run | Functional | Cutoff or basis | Atoms | k-mesh | Charge | Energy (eV) | Levels round the gap (eV) |
| --- | --- | --- | --- | --- | --- | --- | --- | --- |
| VASP | supercell | pbesol | 300 eV | 60 | one point |  | −259.64974 | 2.777 3.031 4.522 4.632 |
| VASP | supercell | pbesol | 300 eV | 59 | one point | -1 | −253.87577 | 2.620 2.877 4.337 4.470 |
| VASP | supercell | pbesol | 300 eV | 59 | one point | -1 | −253.86398 | 2.708 2.867 4.369 4.476 |
| VASP | supercell | pbesol | 300 eV | 59 | one point | -1 | −253.78382 | 2.620 2.885 4.372 4.461 |
| VASP | supercell | pbesol | 300 eV | 59 | one point | +1 | −259.63191 | 2.588 2.613 2.880 4.345 |
| VASP | supercell | pbesol | 300 eV | 59 | one point | +1 | −259.62924 | 2.586 2.614 2.879 4.347 |
| VASP | supercell | pbesol | 300 eV | 59 | one point | +1 | −259.42069 | 2.587 2.823 4.334 4.476; 2.538 2.600 2.667 2.937 |
| VASP | supercell | pbesol | 300 eV | 59 | one point |  | −256.76878 | 2.586 2.845 4.335 4.477; 2.576 2.640 2.904 4.346 |
| VASP | supercell | pbesol | 300 eV | 59 | one point |  | −256.76785 | 2.589 2.849 4.338 4.479; 2.580 2.644 2.908 4.349 |
| VASP | supercell | r2scan+rvv10 | 330 eV | 60 | one point |  | −1051.18792 | 3.223 3.452 5.232 5.337 |
| VASP | supercell | r2scan+rvv10 | 330 eV | 59 | one point | -1 | −1020.82031 | 3.036 3.292 5.044 5.167 |
| VASP | supercell | r2scan+rvv10 | 330 eV | 59 | one point | +1 | −1027.41092 | 3.027 3.053 3.291 5.057 |
| VASP | supercell | r2scan+rvv10 | 330 eV | 59 | one point |  | −1024.14778 | 3.018 3.245 5.043 5.164; 3.026 3.085 3.352 5.056 |
| VASP | supercell distorted for a carrier | pbesol | 300 eV | 59 | one point | -1 | −253.74830 | 2.658 2.917 4.323 4.475 |
| VASP | supercell distorted for a carrier | pbesol | 300 eV | 59 | one point | -1 | −253.76511 | 2.652 2.911 4.334 4.474 |
| VASP | supercell distorted for a carrier | pbesol | 300 eV | 59 | one point | -1 | −253.79955 | 2.696 2.959 4.337 4.501 |
